# A shear to the peak of the stress for F1-1: BaCaPb4Br2O5

Its self-consistent runs, the preliminary ones and those for corrections included. Energies and band edges depend on the cutoff and k-points, and different programs and functionals share no zero. A gap that is reported also takes in k-points off these meshes
| Program | Functional | Cutoff (eV) | Cell | Å³/atom | k-points | Energy (eV) | Band edges on its mesh (eV) | Pressure (GPa) | Largest force (eV/Å) |
| --- | --- | --- | --- | --- | --- | --- | --- | --- | --- |
| Our DFT code | r2scan+rvv10 | 500 | Ba4Ca4Pb16O20Br8 | 22.805 | 6 | −255554.76416 | 6.3856 9.2982 | −0.001 | 0.0009 |
| Our DFT code | r2scan+rvv10 | 500 | Ba4Ca4Pb16O20Br8 | 22.805 | 15 | −255554.76477 | 6.3758 9.3050 | −0.001 | 0.0009 |
| Our DFT code | r2scan+rvv10 | 500 | Ba4Ca4Pb16O20Br8 | 22.805 | 8 | −255554.75477 | 6.3719 9.3070 | 0.006 | 0.0028 |
| Our DFT code | r2scan+rvv10 | 500 | Ba4Ca4Pb16O20Br8 | 23.033 | 8 | −255554.73300 | 6.2523 9.1824 | −0.348 | 0.0020 |
| Our DFT code | r2scan+rvv10 | 500 | Ba4Ca4Pb16O20Br8 | 23.033 | 8 | −255554.72408 | 6.2645 9.1911 | −0.386 | 0.0016 |
| Our DFT code | r2scan+rvv10 | 500 | Ba4Ca4Pb16O20Br8 | 23.033 | 8 | −255554.74611 | 6.2496 9.1943 | −0.156 | 0.0013 |
| Our DFT code | r2scan+rvv10 | 500 | Ba4Ca4Pb16O20Br8 | 22.813 | 8 | −255554.75481 | 6.3679 9.3036 | 0.001 | 0.0019 |
| Our DFT code | r2scan+rvv10 | 500 | Ba4Ca4Pb16O20Br8 | 22.835 | 8 | −255554.61049 | 6.3596 9.2872 | 0.067 | 0.0014 |
| Our DFT code | r2scan+rvv10 | 500 | Ba4Ca4Pb16O20Br8 | 22.992 | 8 | −255554.61110 | 6.2775 9.2126 | −0.039 | 0.0011 |
| Our DFT code | r2scan+rvv10 | 500 | Ba4Ca4Pb16O20Br8 | 22.932 | 8 | −255554.61177 | 6.3088 9.2410 | −0.000 | 0.0016 |
| Our DFT code | r2scan+rvv10 | 500 | Ba4Ca4Pb16O20Br8 | 23.091 | 8 | −255554.18652 | 6.2374 9.0842 | 0.149 | 0.0020 |
| Our DFT code | r2scan+rvv10 | 500 | Ba4Ca4Pb16O20Br8 | 23.307 | 8 | −255554.19342 | 6.1339 9.0001 | 0.024 | 0.0003 |
| Our DFT code | r2scan+rvv10 | 500 | Ba4Ca4Pb16O20Br8 | 23.416 | 8 | −255554.19631 | 6.0796 8.8756 | 0.030 | 0.0004 |
| Our DFT code | r2scan+rvv10 | 500 | Ba4Ca4Pb16O20Br8 | 23.860 | 8 | −255554.17066 | 5.8331 8.6157 | −0.086 | 0.0008 |
| Our DFT code | r2scan+rvv10 | 500 | Ba4Ca4Pb16O20Br8 | 23.533 | 8 | −255554.19698 | 6.0139 8.7959 | −0.003 | 0.0018 |
| Our DFT code | r2scan+rvv10 | 500 | Ba4Ca4Pb16O20Br8 | 24.127 | 8 | −255553.96375 | 5.6784 8.3968 | −0.025 | 0.0009 |
| Our DFT code | r2scan+rvv10 | 500 | Ba4Ca4Pb16O20Br8 | 24.078 | 8 | −255553.97427 | 5.7015 8.4116 | −0.008 | 0.0009 |
| Our DFT code | r2scan+rvv10 | 500 | Ba4Ca4Pb16O20Br8 | 24.106 | 8 | −255553.97537 | 5.6873 8.3997 | −0.006 | 0.0015 |
| Our DFT code | r2scan+rvv10 | 500 | Ba4Ca4Pb16O20Br8 | 24.101 | 8 | −255553.97537 | 5.6897 8.4016 | −0.000 | 0.0011 |
| Our DFT code | r2scan+rvv10 | 500 | Ba4Ca4Pb16O20Br8 | 23.234 | 8 | −255554.42528 | 6.1601 9.0833 | −0.048 | 0.0012 |
| Our DFT code | r2scan+rvv10 | 500 | Ba4Ca4Pb16O20Br8 | 23.131 | 8 | −255554.42906 | 6.2120 9.1290 | −0.008 | 0.0019 |
| Our DFT code | r2scan+rvv10 | 500 | Ba4Ca4Pb16O20Br8 | 23.104 | 8 | −255554.42961 | 6.2256 9.1406 | 0.001 | 0.0011 |
| Our DFT code | r2scan+rvv10 | 500 | Ba4Ca4Pb16O20Br8 | 23.831 | 8 | −255554.05825 | 5.8203 8.5591 | 0.033 | 0.0024 |
| Our DFT code | r2scan+rvv10 | 500 | Ba4Ca4Pb16O20Br8 | 23.933 | 8 | −255554.06058 | 5.7704 8.5143 | −0.015 | 0.0012 |
| Our DFT code | r2scan+rvv10 | 500 | Ba4Ca4Pb16O20Br8 | 23.920 | 8 | −255554.06151 | 5.7766 8.5196 | −0.009 | 0.0020 |
| Our DFT code | r2scan+rvv10 | 500 | Ba4Ca4Pb16O20Br8 | 23.912 | 8 | −255554.06150 | 5.7803 8.5231 | 0.000 | 0.0010 |
| Our DFT code | r2scan+rvv10 | 500 | Ba4Ca4Pb16O20Br8 | 23.018 | 8 | −255554.52848 | 6.2665 9.1972 | −0.008 | 0.0023 |
| Our DFT code | r2scan+rvv10 | 500 | Ba4Ca4Pb16O20Br8 | 23.005 | 8 | −255554.52862 | 6.2735 9.2037 | 0.002 | 0.0006 |
